# Excerpts of the magnetic runs: Ho2Re3H18 (part 3 of 4)

These runs are our DFT code's, and start from VASP's structure. Unless another functional is named they are based on r²SCAN, with a Hubbard U where the polymorph has one.

The nominal charges in Ho2Re3H18 are Ho +3, Re +4 and H -1.

Our DFT code, HSE06, polymorph S4, the lowest order, run in supercell 100/011/002
Crystal: 92 atoms, lattice volume = 695.891 Å³
Magnetization: 0.0000 μB (210.0000 up, 210.0000 down)
Absolute magnetization: 32.4618 μB (∫|ρ↑−ρ↓|, with the PAW one-centre terms)
E sigma→0 (E₀):  -222152.091341 eV

Our DFT code, HSE06, polymorph S4, a rival (ududdudu in 100/011/002), run in supercell 100/011/002
Crystal: 92 atoms, lattice volume = 695.891 Å³
Magnetization: 0.0000 μB (210.0000 up, 210.0000 down)
Absolute magnetization: 32.4706 μB (∫|ρ↑−ρ↓|, with the PAW one-centre terms)
E sigma→0 (E₀):  -222152.091382 eV

That rival above the lowest order, polymorph S4. It is the closest among the orders that fit one supercell with the lowest, kept their moments before the hybrid and differ from it in the fitted pairs' alignments. The hybrid's difference is rounded to a hundredth of a meV
functional  meV a primitive cell
r²SCAN+U    -0.016
HSE06       -0.020
other orders that lie below that rival in r²SCAN+U and weren't run in HSE06: 1, the nearest within 0.037 meV of the lowest

No Monte Carlo for polymorph S4, as the fit doesn't determine the couplings: it misses an order that is left out by over two fifths of the rms energy
range of the orders' energies, a spin, over k_B (K): 1.47

The lowest order after its own relaxation in r²SCAN+U+D4, polymorph S4
state         atoms  volume (Å³ an atom)  space group  E (eV)         gap (eV)  moments (μB)
lowest order  46     7.564                P1           -111177.00696  1.686     Ho +3.96,-3.95,+3.97,-3.96 Re +0.00,-0.00,+0.00,+0.00,-0.00,-0.00



Our DFT code, the lowest of the runs with spin–orbit coupling, polymorph S4. Fully relativistic potentials give this energy a zero of its own.
  R²SCAN+U gives a shell that isn't half full too little orbital moment, in an f shell by several times, so its orbital and total
  moments here are unreliable
Magnetization: |M| = 0.0025 μB,  M = (-0.0011, +0.0019, +0.0012) μB
E sigma→0 (E₀):  -110942.724708 eV
--- Hubbard shell moments (per corrected site; Tr N in electrons; μ in μ_B) ---
  shell 0 (Ho): Tr N=10.0104  μ_S=(-0.7657, -2.9898, +2.3591)  μ_L=(-0.2112, -0.8165, +0.6471)  μ=(-0.9768, -3.8063, +3.0062)
  shell 1 (Ho): Tr N=10.0102  μ_S=(+0.7659, +2.9903, -2.3596)  μ_L=(+0.2106, +0.8185, -0.6484)  μ=(+0.9765, +3.8088, -3.0080)
  shell 2 (Ho): Tr N=10.0060  μ_S=(-0.7661, -2.9924, +2.3607)  μ_L=(-0.2089, -0.8200, +0.6424)  μ=(-0.9751, -3.8123, +3.0031)
  shell 3 (Ho): Tr N=10.0045  μ_S=(+0.7663, +2.9933, -2.3617)  μ_L=(+0.2072, +0.8175, -0.6463)  μ=(+0.9735, +3.8108, -3.0080)
  shell 4 (Re): Tr N=6.1338  μ_S=(-0.0009, -0.0020, +0.0019)  μ_L=(-0.0001, -0.0016, +0.0003)  μ=(-0.0009, -0.0036, +0.0022)
  (the other shells' lines are left out)

Our DFT code, high-frequency dielectric tensor by linear response in HSE06, polymorph S4, and the hybrid's share of exact exchange
  7.143   -0.121   -0.067
 -0.121    7.024   -0.101
 -0.066   -0.102    6.672
3 / trace = 3 / 20.839 = 0.144
Our DFT code warned that the k-mesh looks too coarse for this response.

On the structure relaxed in r2SCAN+EpsX+D4, polymorph S4 (46 atoms, P1, 7.444 Å³ an atom). The gaps are between the points of a coarse k-mesh, and so are upper limits
method and order                E (eV)         gap (eV)  net moment (μB)  moments (μB)
r2SCAN+EpsX+D4, lowest order    -111177.07929  2.399     0.0              Ho +3.96,-3.95,+3.97,-3.97 Re -0.00,-0.00,-0.00,+0.00,+0.00,-0.00
r2SCAN+EpsX+D4, parallel spins  -111177.07896  2.38      16.0             Ho +3.96,+3.95,+3.97,+3.97 Re -0.00,-0.00,-0.00,-0.01,-0.00,-0.00
HSE06+D4, lowest order          -111082.76927  2.239     0.0              Ho +3.96,-3.95,+3.96,-3.96 Re -0.00,-0.00,-0.00,+0.00,+0.00,-0.00

The lowest order's own cell after that relaxation, and its moments over 0.3 μB, polymorph S4
a =   4.7218   0.0010   0.0307  (Å; length 4.722)
b =   2.1525   8.1520  -0.0162  (Å; length 8.431)
c =   0.2770   2.4837   8.8890  (Å; length 9.234)
element  fractional position   moment (μB)
Ho       0.7556 0.7955 0.9707  +3.96
Ho       0.3794 0.4429 0.7776  -3.95
Ho       0.7503 0.7862 0.4712  +3.97
Ho       0.4107 0.4234 0.3195  -3.97

Starting structure, polymorph S5, from a relaxation in r²SCAN+rVV10 that was later run again
atoms  volume (Å³ an atom)
46     7.420

Our DFT code, linear response in r²SCAN+U, polymorph S5, in a first state, with U in = Ho 4.0 eV, Re 4.0 eV, cell repeated 2×1×1
Crystal: 92 atoms, lattice volume = 682.653 Å³
Ho (atom 36 and its equivalents): n₀ = 10.0018, χ₀ = -0.0200 eV⁻¹, χ = -0.0197 eV⁻¹, U = 0.683 eV
Ho (atom 37 and its equivalents): n₀ = 10.0028, χ₀ = -0.0191 eV⁻¹, χ = -0.0189 eV⁻¹, U = 0.609 eV
Ho (atom 38 and its equivalents): n₀ = 9.9988, χ₀ = -0.0196 eV⁻¹, χ = -0.0193 eV⁻¹, U = 0.702 eV
Ho (atom 39 and its equivalents): n₀ = 9.9996, χ₀ = -0.0189 eV⁻¹, χ = -0.0187 eV⁻¹, U = 0.581 eV
Re (atom 40 and its equivalents): n₀ = 6.1541, χ₀ = -0.4769 eV⁻¹, χ = -0.1906 eV⁻¹, U = 3.146 eV
Re (atom 41 and its equivalents): n₀ = 6.3052, χ₀ = -0.4562 eV⁻¹, χ = -0.1803 eV⁻¹, U = 3.353 eV
Re (atom 42 and its equivalents): n₀ = 6.3051, χ₀ = -0.5059 eV⁻¹, χ = -0.1847 eV⁻¹, U = 3.429 eV
Re (atom 43 and its equivalents): n₀ = 6.2625, χ₀ = -0.4850 eV⁻¹, χ = -0.1817 eV⁻¹, U = 3.429 eV
(the other sites' lines are left out, though they count in each element's mean)

Mean energy of the shell's filled levels (eV), polymorph S5, and the U at which r²SCAN+U meets HSE06: U in + (HSE06 − at U in) / (at U in + 1 − at U in)
element  measured from                      HSE06   at U in  at U in + 1  U (eV)
Ho       the mean of the filled H s levels  -1.802  -2.217   -2.783       3.27

Our DFT code, linear response in r²SCAN+U, polymorph S5, in the lowest state of the search below, with U in = Ho 3.27 eV, Re 3.3 eV, cell repeated 2×1×1
Crystal: 92 atoms, lattice volume = 682.653 Å³
Ho (atom 36 and its equivalents): n₀ = 10.0089, χ₀ = -0.0269 eV⁻¹, χ = -0.0261 eV⁻¹, U = 1.115 eV
Ho (atom 37 and its equivalents): n₀ = 10.0128, χ₀ = -0.0275 eV⁻¹, χ = -0.0267 eV⁻¹, U = 1.099 eV
Ho (atom 38 and its equivalents): n₀ = 10.0064, χ₀ = -0.0277 eV⁻¹, χ = -0.0267 eV⁻¹, U = 1.258 eV
Ho (atom 39 and its equivalents): n₀ = 10.0068, χ₀ = -0.0259 eV⁻¹, χ = -0.0252 eV⁻¹, U = 1.023 eV
Re (atom 40 and its equivalents): n₀ = 6.1452, χ₀ = -0.4824 eV⁻¹, χ = -0.1914 eV⁻¹, U = 3.149 eV
Re (atom 41 and its equivalents): n₀ = 6.3003, χ₀ = -0.4702 eV⁻¹, χ = -0.1822 eV⁻¹, U = 3.360 eV
Re (atom 42 and its equivalents): n₀ = 6.2974, χ₀ = -0.5227 eV⁻¹, χ = -0.1866 eV⁻¹, U = 3.436 eV
Re (atom 43 and its equivalents): n₀ = 6.2537, χ₀ = -0.4980 eV⁻¹, χ = -0.1833 eV⁻¹, U = 3.434 eV
(the other sites' lines are left out, though they count in each element's mean)

Mean energy of the shell's filled levels (eV), polymorph S5, and the U at which r²SCAN+U meets HSE06: U in + (HSE06 − at U in) / (at U in + 1 − at U in)
element  measured from                      HSE06   at U in  at U in + 1  U (eV)
Ho       the mean of the filled H s levels  -1.802  -1.736   -2.319       3.38

U by element, polymorph S5. The U used comes from the state before the last search, as the mean over that element's sites, and the last column is how far it moves when recalculated in that search's lowest state
element  U used (eV)  from              change (eV)
Ho       3.27         matched to HSE06  0.11
Re       3.3          linear response   0.01

Occupation-matrix control in r²SCAN+U, polymorph S5, Ho with 10 electrons: 48 of 48 starts converged, and the lowest 19 end within 1 meV an ion of each other.
  
above lowest (eV an ion)  gap (eV)  moments (μB)
0.0000                    1.33      Ho |m| 3.96 to 3.97 Re |m| 0.00 to 0.01

Occupation-matrix control in r²SCAN+U, polymorph S5, Re with 2 electrons on four of the cell's six Re ions, over which the whole cell's energy is shared, while the others start as they last ended: 12 of 12 starts converged, and the lowest 12 end within 1 meV an ion of each other
above lowest (eV an ion)  gap (eV)  moments (μB)
0.0000                    1.32      Ho |m| 3.96 to 3.97 Re |m| 0.00 to 0.01

Occupation-matrix control in r²SCAN+U, polymorph S5, Re with 4 electrons on two of the cell's six Re ions, over which the whole cell's energy is shared, while the others start as they last ended: 9 of 9 starts converged, and the lowest 9 end within 1 meV an ion of each other
above lowest (eV an ion)  gap (eV)  moments (μB)
0.0000                    1.32      Ho |m| 3.96 to 3.97 Re |m| 0.00 to 0.01

U-ramping in r²SCAN+U, polymorph S5
share of U  E (eV)         gap (eV)
0           -111195.66219  0.253
0.1         -111193.40387  0.298
0.2         -111191.16817  0.341
0.4         -111186.75864  0.506
0.6         -111182.42243  0.748
0.8         -111178.1467   1.004
1           -111173.92389  1.301

The routes to the ground state at that U, polymorph S5. Each is named for its start, which the run is free to leave. The fillings tried have the nominal charge's count of electrons, or one within an electron of it. Where none of them beat the state that the search began with, an element's lowest filling is that state's
route                          E (eV)         gap (eV)  moments (μB)
lowest of all                  -111173.94788  1.335     Ho +3.96,-3.96,+3.97,-3.96 Re +0.00,-0.00,-0.00,+0.00,+0.00,-0.00
each element's lowest filling  -111173.94758  1.333     Ho +3.96,+3.96,+3.97,+3.96 Re -0.00,-0.01,-0.00,-0.00,-0.00,-0.00
Our code's search              -111173.94788  1.335     Ho +3.96,-3.96,+3.97,-3.96 Re +0.00,-0.00,-0.00,+0.00,+0.00,-0.00
U-ramping                      -111173.92389  1.301     Ho +3.96,+3.96,+3.97,-3.96 Re -0.00,-0.01,+0.00,-0.00,-0.00,-0.00

Unlike fillings after relaxation of the cell and atoms in r²SCAN+U+D4, polymorph S5. The spin orders are calculated on filling 2
state      atoms  volume (Å³ an atom)  space group  E (eV)         gap (eV)  moments (μB)
filling 1  46     7.554                P1           -111177.0161   1.531     Ho +3.96,+3.96,+3.97,+3.97 Re -0.01,-0.01,-0.00,-0.01,-0.00,-0.00
filling 2  46     7.556                P1           -111177.01955  1.537     Ho +3.96,+3.96,+3.97,+3.97 Re -0.01,-0.01,-0.00,-0.01,-0.00,-0.00

The primitive cell to which the supercells and wavevectors below refer, and its spins, polymorph S5
a =   4.7153   0.0128   0.0564  (Å; length 4.716)
b =   2.2844   8.3098   0.0254  (Å; length 8.618)
c =   0.2927   2.5806   8.8796  (Å; length 9.252)
element  fractional position   moment (μB)
Ho       0.7438 0.7794 0.9684  +3.96
Ho       0.3759 0.4516 0.7918  +3.96
Ho       0.7395 0.7805 0.4873  +3.97
Ho       0.3939 0.4349 0.3176  +3.97

Collinear spin orders in r²SCAN+U, polymorph S5: the lowest 14 of 38, each against parallel spins in its own supercell (rows of the matrix on the primitive cell)
supercell    spins     above parallel (meV a primitive cell)  gap (eV)
100/010/001  udud      -0.200                                 1.54
100/020/001  uuuudddd  -0.148                                 1.53
100/020/001  ududdudu  -0.110                                 1.53
110/020/001  udduduud  -0.107                                 1.54
101/010/002  uudddduu  -0.051                                 1.54
100/011/002  uududdud  -0.011                                 1.53
100/011/002  udduduud  -0.010                                 1.53
100/011/002  uuuudddd  -0.009                                 1.53
100/010/001  uddd      0.033                                  1.53
100/020/001  uuuddddu  0.034                                  1.53
101/010/002  uuuddddu  0.046                                  1.54
100/011/002  uuuddddu  0.049                                  1.53
100/010/001  uuud      0.063                                  1.53
100/011/002  ududdudu  0.074                                  1.53

The order that is called the lowest from here on, polymorph S5
udud in 100/010/001


Our DFT code, HSE06, polymorph S5, the lowest order, run in supercell 100/020/001
Crystal: 92 atoms, lattice volume = 695.110 Å³
Crystal: 92 atoms, la
Magnetization: 0.0000 μB (210.0000 up, 210.0000 down)
Absolute magnetization: 32.4711 μB (∫|ρ↑−ρ↓|, with the PAW one-centre terms)
E sigma→0 (E₀):  -222152.185375 eV

Our DFT code, HSE06, polymorph S5, a rival (uuuudddd in 100/020/001), run in supercell 100/020/001
Crystal: 92 atoms, lattice volume = 695.110 Å³
Magnetization: 0.0000 μB (210.0000 up, 210.0000 down)
Absolute magnetization: 32.4980 μB (∫|ρ↑−ρ↓|, with the PAW one-centre terms)
E sigma→0 (E₀):  -222152.185018 eV

That rival above the lowest order, polymorph S5. It is the closest among the orders that fit one supercell with the lowest, kept their moments before the hybrid and differ from it in the fitted pairs' alignments. The hybrid's difference is rounded to a hundredth of a meV
functional  meV a primitive cell
r²SCAN+U    0.052
HSE06       0.180

No Monte Carlo for polymorph S5, as the fit doesn't determine the couplings: it misses an order that is left out by over two fifths of the rms energy
range of the orders' energies, a spin, over k_B (K): 1.67

The lowest order after its own relaxation in r²SCAN+U+D4, polymorph S5
state         atoms  volume (Å³ an atom)  space group  E (eV)         gap (eV)  moments (μB)
lowest order  46     7.556                P1           -111177.01973  1.541     Ho +3.96,-3.96,+3.97,-3.97 Re +0.00,-0.00,-0.00,+0.00,+0.00,-0.00



Our DFT code, the lowest of the runs with spin–orbit coupling, polymorph S5. Fully relativistic potentials give this energy a zero of its own.
  R²SCAN+U gives a shell that isn't half full too little orbital moment, in an f shell by several times, so its orbital and total
  moments here are unreliable
Magnetization: |M| = 0.0038 μB,  M = (-0.0010, +0.0037, -0.0002) μB
E sigma→0 (E₀):  -110942.733510 eV
--- Hubbard shell moments (per corrected site; Tr N in electrons; μ in μ_B) ---
  shell 0 (Ho): Tr N=10.0082  μ_S=(-0.0000, +0.0000, +3.8868)  μ_L=(-0.0001, -0.0001, +1.0630)  μ=(-0.0002, -0.0000, +4.9498)
  shell 1 (Ho): Tr N=10.0092  μ_S=(+0.0003, +0.0002, -3.8868)  μ_L=(+0.0034, +0.0028, -1.0656)  μ=(+0.0036, +0.0031, -4.9524)
  shell 2 (Ho): Tr N=10.0055  μ_S=(-0.0001, -0.0001, +3.8881)  μ_L=(-0.0014, -0.0008, +1.0618)  μ=(-0.0015, -0.0009, +4.9499)
  shell 3 (Ho): Tr N=10.0041  μ_S=(+0.0001, +0.0002, -3.8898)  μ_L=(+0.0014, +0.0010, -1.0625)  μ=(+0.0015, +0.0011, -4.9524)
  shell 4 (Re): Tr N=6.1439  μ_S=(-0.0000, +0.0000, +0.0011)  μ_L=(+0.0003, +0.0002, +0.0003)  μ=(+0.0003, +0.0002, +0.0014)
  (the other shells' lines are left out)

Our DFT code, high-frequency dielectric tensor by linear response in HSE06, polymorph S5, and the hybrid's share of exact exchange
  6.962   -0.282   -0.172
 -0.286    6.948   -0.114
 -0.171   -0.114    6.643
3 / trace = 3 / 20.553 = 0.146
Our DFT code warned that the k-mesh looks too coarse for this response.

On the structure relaxed in r2SCAN+EpsX+D4, polymorph S5 (46 atoms, P1, 7.456 Å³ an atom). The gaps are between the points of a coarse k-mesh, and so are upper limits
method and order                E (eV)         gap (eV)  net moment (μB)  moments (μB)
r2SCAN+EpsX+D4, lowest order    -111176.81197  2.244     0.0              Ho +3.96,-3.96,+3.97,-3.97 Re -0.00,-0.00,-0.00,+0.00,+0.00,-0.00
r2SCAN+EpsX+D4, parallel spins  -111176.81169  2.229     16.0             Ho +3.96,+3.96,+3.97,+3.97 Re -0.00,-0.01,-0.00,-0.01,-0.00,-0.00
HSE06+D4, lowest order          -111082.76612  2.084     0.0              Ho +3.96,-3.96,+3.96,-3.96 Re -0.00,-0.00,-0.00,+0.00,+0.00,+0.00

The lowest order's own cell after that relaxation, and its moments over 0.3 μB, polymorph S5
a =   4.6985   0.0127   0.0573  (Å; length 4.699)
b =   2.2761   8.2455   0.0395  (Å; length 8.554)
c =   0.2935   2.5753   8.8664  (Å; length 9.238)
element  fractional position   moment (μB)
Ho       0.7419 0.7804 0.9666  +3.96
Ho       0.3770 0.4501 0.7932  -3.96
Ho       0.7392 0.7807 0.4846  +3.97
Ho       0.4023 0.4336 0.3176  -3.97

Starting structure, polymorph S6, as r²SCAN+rVV10 relaxed it
atoms  volume (Å³ an atom)
46     7.791

Our DFT code, linear response in r²SCAN+U, polymorph S6, in a first state, with U in = Ho 4.0 eV, Re 4.0 eV, cell repeated 2×1×1
Crystal: 92 atoms, lattice volume = 716.728 Å³
Ho (atom 36 and its equivalents): n₀ = 10.0001, χ₀ = -0.0211 eV⁻¹, χ = -0.0208 eV⁻¹, U = 0.611 eV
Ho (atom 37 and its equivalents): n₀ = 9.9997, χ₀ = -0.0208 eV⁻¹, χ = -0.0205 eV⁻¹, U = 0.561 eV
Ho (atom 38 and its equivalents): n₀ = 9.9993, χ₀ = -0.0180 eV⁻¹, χ = -0.0178 eV⁻¹, U = 0.472 eV
Ho (atom 39 and its equivalents): n₀ = 9.9968, χ₀ = -0.0168 eV⁻¹, χ = -0.0166 eV⁻¹, U = 0.428 eV
Re (atom 40 and its equivalents): n₀ = 6.1016, χ₀ = -0.5126 eV⁻¹, χ = -0.1980 eV⁻¹, U = 3.097 eV
Re (atom 41 and its equivalents): n₀ = 6.3004, χ₀ = -0.4621 eV⁻¹, χ = -0.1818 eV⁻¹, U = 3.335 eV
Re (atom 42 and its equivalents): n₀ = 6.2624, χ₀ = -0.4680 eV⁻¹, χ = -0.1848 eV⁻¹, U = 3.280 eV
Re (atom 43 and its equivalents): n₀ = 6.2819, χ₀ = -0.4732 eV⁻¹, χ = -0.1851 eV⁻¹, U = 3.295 eV
(the other sites' lines are left out, though they count in each element's mean)

Mean energy of the shell's filled levels (eV), polymorph S6, and the U at which r²SCAN+U meets HSE06: U in + (HSE06 − at U in) / (at U in + 1 − at U in)
element  measured from                      HSE06   at U in  at U in + 1  U (eV)
Ho       the mean of the filled H s levels  -1.875  -2.313   -2.878       3.23

Our DFT code, linear response in r²SCAN+U, polymorph S6, in the lowest state of the search below, with U in = Ho 3.23 eV, Re 3.27 eV, cell repeated 2×1×1
Crystal: 92 atoms, lattice volume = 716.728 Å³
Ho (atom 36 and its equivalents): n₀ = 10.0125, χ₀ = -0.0333 eV⁻¹, χ = -0.0318 eV⁻¹, U = 1.373 eV
Ho (atom 37 and its equivalents): n₀ = 10.0135, χ₀ = -0.0342 eV⁻¹, χ = -0.0326 eV⁻¹, U = 1.369 eV
Ho (atom 38 and its equivalents): n₀ = 10.0060, χ₀ = -0.0240 eV⁻¹, χ = -0.0236 eV⁻¹, U = 0.771 eV
Ho (atom 39 and its equivalents): n₀ = 10.0029, χ₀ = -0.0224 eV⁻¹, χ = -0.0221 eV⁻¹, U = 0.665 eV
Re (atom 40 and its equivalents): n₀ = 6.0853, χ₀ = -0.5161 eV⁻¹, χ = -0.1986 eV⁻¹, U = 3.094 eV
Re (atom 41 and its equivalents): n₀ = 6.2934, χ₀ = -0.4777 eV⁻¹, χ = -0.1840 eV⁻¹, U = 3.340 eV
Re (atom 42 and its equivalents): n₀ = 6.2537, χ₀ = -0.4867 eV⁻¹, χ = -0.1875 eV⁻¹, U = 3.284 eV
Re (atom 43 and its equivalents): n₀ = 6.2704, χ₀ = -0.4917 eV⁻¹, χ = -0.1878 eV⁻¹, U = 3.296 eV
(the other sites' lines are left out, though they count in each element's mean)

Mean energy of the shell's filled levels (eV), polymorph S6, and the U at which r²SCAN+U meets HSE06: U in + (HSE06 − at U in) / (at U in + 1 − at U in)
element  measured from                      HSE06   at U in  at U in + 1  U (eV)
Ho       the mean of the filled H s levels  -1.875  -1.785   -2.373       3.38

U by element, polymorph S6. The U used comes from the state before the last search, as the mean over that element's sites, and the last column is how far it moves when recalculated in that search's lowest state
element  U used (eV)  from              change (eV)
Ho       3.23         matched to HSE06  0.15
Re       3.27         linear response   0.01

Occupation-matrix control in r²SCAN+U, polymorph S6, Ho with 10 electrons: 48 of 48 starts converged, and the lowest 13 end within 1 meV an ion of each other.
  
above lowest (eV an ion)  gap (eV)  moments (μB)
0.0000                    1.56      Ho |m| 3.95 to 3.96 Re |m| 0.00 to 0.01

Occupation-matrix control in r²SCAN+U, polymorph S6, Re with 3 electrons on one of the cell's six Re ions, over which the whole cell's energy is shared, while the others start as they last ended: 12 of 12 starts converged, and the lowest 12 end within 1 meV an ion of each other
above lowest (eV an ion)  gap (eV)  moments (μB)
0.0000                    1.56      Ho |m| 3.95 to 3.96 Re |m| 0.00 to 0.01

Occupation-matrix control in r²SCAN+U, polymorph S6, Re with 4 electrons on four of the cell's six Re ions, over which the whole cell's energy is shared, while the others start as they last ended: 9 of 9 starts converged, and the lowest 9 end within 1 meV an ion of each other
above lowest (eV an ion)  gap (eV)  moments (μB)
0.0000                    1.56      Ho |m| 3.95 to 3.96 Re |m| 0.00 to 0.01

Occupation-matrix control in r²SCAN+U, polymorph S6, Re with 2 electrons on one of the cell's six Re ions, over which the whole cell's energy is shared, while the others start as they last ended: 12 of 12 starts converged, and the lowest 12 end within 1 meV an ion of each other
above lowest (eV an ion)  gap (eV)  moments (μB)
0.0000                    1.56      Ho |m| 3.95 to 3.96 Re |m| 0.00 to 0.01

U-ramping in r²SCAN+U, polymorph S6
share of U  E (eV)         gap (eV)
0           -111195.89975  0.183
0.1         -111193.64482  0.243
0.2         -111191.41106  0.32
0.4         -111187.00805  0.51
0.6         -111182.68464  0.825
0.8         -111178.42636  1.134
1           -111174.22612  1.538

The routes to the ground state at that U, polymorph S6. Each is named for its start, which the run is free to leave. The fillings tried have the nominal charge's count of electrons, or one within an electron of it. Where none of them beat the state that the search began with, an element's lowest filling is that state's
route                          E (eV)         gap (eV)  moments (μB)
lowest of all                  -111174.23655  1.559     Ho +3.95,+3.95,+3.96,+3.96 Re -0.00,-0.01,-0.01,-0.01,-0.01,-0.00
each element's lowest filling  -111174.23655  1.558     Ho +3.95,+3.95,+3.96,+3.96 Re -0.00,-0.01,-0.01,-0.01,-0.01,-0.00
Our code's search              -111174.23652  1.559     Ho -3.95,-3.95,-3.96,-3.96 Re +0.00,+0.01,+0.01,+0.01,+0.01,+0.00
U-ramping                      -111174.22612  1.538     Ho +3.95,+3.95,+3.96,+3.96 Re +0.00,-0.01,-0.01,-0.01,-0.01,-0.00

Unlike fillings after relaxation of the cell and atoms in r²SCAN+U+D4, polymorph S6. The spin orders are calculated on filling 2
state      atoms  volume (Å³ an atom)  space group  E (eV)         gap (eV)  moments (μB)
filling 1  46     7.898                P1           -111177.00447  1.563     Ho +3.96,+3.96,+3.97,+3.96 Re -0.00,-0.01,-0.01,-0.01,-0.01,-0.00
filling 2  46     7.896                P1           -111177.00483  1.566     Ho +3.96,+3.96,+3.97,+3.96 Re -0.00,-0.01,-0.01,-0.01,-0.01,-0.00

The primitive cell to which the supercells and wavevectors below refer, and its spins, polymorph S6
a =   6.2744   0.0354  -0.0157  (Å; length 6.274)
b =   1.8381   6.0155  -0.0190  (Å; length 6.290)
c =   1.7267   1.1948   9.6323  (Å; length 9.859)
element  fractional position   moment (μB)
Ho       0.0908 0.2232 0.2109  +3.96
Ho       0.7665 0.9006 0.9700  +3.96
Ho       0.5788 0.9070 0.4985  +3.97
Ho       0.0926 0.4196 0.6787  +3.96

Collinear spin orders in r²SCAN+U, polymorph S6: the lowest 14 of 30, each against parallel spins in its own supercell (rows of the matrix on the primitive cell)
supercell    spins     above parallel (meV a primitive cell)  gap (eV)
100/010/002  uuuuuuud  0.199                                  1.61
100/010/002  uuuuuudu  0.220                                  1.61
100/011/002  uudddduu  0.235                                  1.62
110/020/001  uuuudddd  0.373                                  1.59
100/010/001  uuud      0.381                                  1.58
100/010/001  uudu      0.427                                  1.57
100/011/002  uuuudddd  0.516                                  1.62
200/010/001  uduududd  0.582                                  1.58
200/010/001  udddduuu  0.587                                  1.58
100/010/001  uddu      0.592                                  1.59
101/011/002  udddduuu  0.615                                  1.60
100/011/002  uududdud  0.645                                  1.62
100/011/002  udddduuu  0.651                                  1.63
100/011/002  uuuddddu  0.667                                  1.62

The order that is called the lowest from here on, polymorph S6
uuuu in 100/010/001

Heisenberg fit, E = −Σ J s·s′ over pairs of unit spins within 7.0 Å, polymorph S6: 30 orders, rms energy 0.711 meV, rms miss of an order that is left out 0.107 meV
pair   distance (Å)  pairs a cell  J (meV)         error (meV)
Ho–Ho  4.12–4.15     2             -0.018          0.012
Ho–Ho  4.33–4.35     2             0.007           0.012
Ho–Ho  4.43–4.43     1             0.086           0.020
Ho–Ho  4.55–4.60     3             0.041           0.010
Ho–Ho  4.69–4.69     1             0.074           0.019
Ho–Ho  4.87–4.87     1             0.047           0.019
Ho–Ho  4.97–4.98     2             0.061           0.013
Ho–Ho  5.14–5.19     2             0.050           0.013
Ho–Ho  5.43–5.45     2             -0.002          0.011
Ho–Ho  5.83–5.83     1             not determined
Ho–Ho  6.26–6.29     10            0.015           0.003
Ho–Ho  6.76–6.76     1             not determined

Our DFT code, HSE06, polymorph S6, the lowest order, run in supercell 100/010/002
Crystal: 92 atoms, lattice volume = 726.400 Å³
Magnetization: 32.0000 μB (226.0000 up, 194.0000 down)
Absolute magnetization: 32.5598 μB (∫|ρ↑−ρ↓|, with the PAW one-centre terms)
E sigma→0 (E₀):  -222152.588254 eV

Our DFT code, HSE06, polymorph S6, a rival (uuuuuuud in 100/010/002), run in supercell 100/010/002
Crystal: 92 atoms, lattice volume = 726.400 Å³
Magnetization: 24.0000 μB (222.0000 up, 198.0000 down)
Absolute magnetization: 32.5307 μB (∫|ρ↑−ρ↓|, with the PAW one-centre terms)
E sigma→0 (E₀):  -222152.587913 eV

That rival above the lowest order, polymorph S6. It is the closest among the orders that fit one supercell with the lowest, kept their moments before the hybrid and differ from it in the fitted pairs' alignments. The hybrid's difference is rounded to a hundredth of a meV
functional  meV a primitive cell
r²SCAN+U    0.199
HSE06       0.170

Classical Monte Carlo on the fitted couplings, without anisotropy, polymorph S6. Those that aren't determined keep the damped fit's own values. The order parameter m is the root of the spins' share in their strongest wavevector, and the other columns are the largest cell's. χ is from the net moment's mean square with nothing subtracted, so in a cell with a net moment it grows with the cell
T (K)  m, 576 spins  m, 1024 spins  m, 4608 spins  C (k_B a spin)  χ (μB/T a spin)  net moment / saturation  wavevector
0.302  0.882         0.879          0.876          1.07            4.1e+04          0.875                    0 0 0
0.401  0.838         0.834          0.828          1.15            2.76e+04         0.827                    0 0 0
0.532  0.771         0.765          0.759          1.32            1.75e+04         0.758                    0 0 0
0.707  0.663         0.654          0.644          1.77            9.42e+03         0.641                    0 0 0
0.938  0.423         0.402          0.362          2.26            2.24e+03         0.359                    0 0 0
1.24   0.187         0.150          0.080          0.49            23.3             0.039                    0 0.083 0
1.65   0.168         0.131          0.067          0.20            7.12             0.025                    0.083 0 0
2.04   0.163         0.127          0.064          0.13            4.2              0.021                    0 0 0.125

Peaks in that Monte Carlo, polymorph S6
spins  peak of m's variance (K)  maximum of smoothed C (K)  its height (k_B a spin)
576    0.98                      0.874                      1.86
1024   0.99                      0.938                      1.85
4608   0.99                      0.938                      1.92
peak of m's variance for 8 sets of couplings drawn from the fit's errors, each cooled through half as many temperatures, 576 spins (K): 0.95, 0.96, 1.02, 1.0, 0.99, 0.9, 1.01, 1.0
their standard deviation (K): 0.04
m at the lowest temperature (0.0337 K), from the smallest cell to the largest: 0.988, 0.988, 0.987
the largest cell's strongest wavevector at the 48 temperatures below the peak: 0 0 0 at 48
its highest m there: 0.987

The lowest order after its own relaxation in r²SCAN+U+D4, polymorph S6
state         atoms  volume (Å³ an atom)  space group  E (eV)         gap (eV)  moments (μB)
lowest order  46     7.896                P1           -111177.00483  1.565     Ho +3.96,+3.96,+3.97,+3.96 Re -0.00,-0.01,-0.01,-0.01,-0.01,-0.00



Our DFT code, the lowest of the runs with spin–orbit coupling, polymorph S6. Fully relativistic potentials give this energy a zero of its own.
  R²SCAN+U gives a shell that isn't half full too little orbital moment, in an f shell by several times, so its orbital and total
  moments here are unreliable
Magnetization: |M| = 15.7984 μB,  M = (+12.0375, -10.1066, -1.5948) μB
E sigma→0 (E₀):  -110942.845663 eV
--- Hubbard shell moments (per corrected site; Tr N in electrons; μ in μ_B) ---
  shell 0 (Ho): Tr N=10.0102  μ_S=(+2.9594, -2.4836, -0.3922)  μ_L=(+0.8203, -0.6776, -0.1077)  μ=(+3.7797, -3.1613, -0.4998)
  shell 1 (Ho): Tr N=10.0107  μ_S=(+2.9582, -2.4841, -0.3921)  μ_L=(+0.8044, -0.6853, -0.1067)  μ=(+3.7626, -3.1694, -0.4988)
  shell 2 (Ho): Tr N=10.0057  μ_S=(+2.9630, -2.4877, -0.3926)  μ_L=(+0.8082, -0.6823, -0.1055)  μ=(+3.7712, -3.1700, -0.4982)
  shell 3 (Ho): Tr N=10.0032  μ_S=(+2.9648, -2.4888, -0.3929)  μ_L=(+0.8135, -0.6803, -0.1061)  μ=(+3.7784, -3.1691, -0.4989)
  shell 4 (Re): Tr N=6.0828  μ_S=(+0.0006, -0.0005, +0.0001)  μ_L=(-0.0005, +0.0005, -0.0001)  μ=(+0.0001, -0.0000, -0.0001)
  (the other shells' lines are left out)

Our DFT code, high-frequency dielectric tensor by linear response in HSE06, polymorph S6, and the hybrid's share of exact exchange
  6.138   -0.132    0.141
 -0.133    6.255    0.028
  0.142    0.029    7.105
3 / trace = 3 / 19.498 = 0.154
Our DFT code warned that the k-mesh looks too coarse for this response.

On the structure relaxed in r2SCAN+EpsX+D4, polymorph S6 (46 atoms, P1, 7.798 Å³ an atom). The gaps are between the points of a coarse k-mesh, and so are upper limits
method and order              E (eV)         gap (eV)  net moment (μB)  moments (μB)
r2SCAN+EpsX+D4, lowest order  -111175.66788  2.276     16.0             Ho +3.96,+3.96,+3.97,+3.97 Re +0.00,-0.01,-0.01,-0.01,-0.01,-0.00
HSE06+D4, lowest order        -111082.65262  1.964     16.0             Ho +3.95,+3.95,+3.96,+3.96 Re +0.00,-0.00,-0.01,-0.01,-0.00,-0.00

The lowest order's own cell after that relaxation, and its moments over 0.3 μB, polymorph S6
a =   6.2598   0.0358  -0.0242  (Å; length 6.260)
b =   1.8342   6.0015  -0.0218  (Å; length 6.276)
c =   1.7095   1.1915   9.5552  (Å; length 9.780)
element  fractional position   moment (μB)
Ho       0.0918 0.2187 0.2099  +3.96
Ho       0.7711 0.9000 0.9718  +3.96
Ho       0.5796 0.9068 0.4995  +3.97
Ho       0.0912 0.4191 0.6769  +3.97

Starting structure, polymorph S7, as r²SCAN+rVV10 relaxed it
atoms  volume (Å³ an atom)
46     7.486

Our DFT code, linear response in r²SCAN+U, polymorph S7, in a first state, with U in = Ho 4.0 eV, Re 4.0 eV, cell repeated 2×1×1
Crystal: 92 atoms, lattice volume = 688.754 Å³
Ho (atom 36 and its equivalents): n₀ = 10.0015, χ₀ = -0.0189 eV⁻¹, χ = -0.0187 eV⁻¹, U = 0.609 eV
Ho (atom 37 and its equivalents): n₀ = 10.0038, χ₀ = -0.0197 eV⁻¹, χ = -0.0194 eV⁻¹, U = 0.643 eV
Ho (atom 38 and its equivalents): n₀ = 9.9977, χ₀ = -0.0187 eV⁻¹, χ = -0.0185 eV⁻¹, U = 0.660 eV
Ho (atom 39 and its equivalents): n₀ = 9.9988, χ₀ = -0.0183 eV⁻¹, χ = -0.0181 eV⁻¹, U = 0.565 eV
Re (atom 40 and its equivalents): n₀ = 6.1705, χ₀ = -0.4707 eV⁻¹, χ = -0.1904 eV⁻¹, U = 3.126 eV
Re (atom 41 and its equivalents): n₀ = 6.2759, χ₀ = -0.4534 eV⁻¹, χ = -0.1807 eV⁻¹, U = 3.325 eV
Re (atom 42 and its equivalents): n₀ = 6.3204, χ₀ = -0.4827 eV⁻¹, χ = -0.1835 eV⁻¹, U = 3.377 eV
Re (atom 43 and its equivalents): n₀ = 6.2613, χ₀ = -0.4645 eV⁻¹, χ = -0.1806 eV⁻¹, U = 3.380 eV
(the other sites' lines are left out, though they count in each element's mean)

Mean energy of the shell's filled levels (eV), polymorph S7, and the U at which r²SCAN+U meets HSE06: U in + (HSE06 − at U in) / (at U in + 1 − at U in)
element  measured from                      HSE06   at U in  at U in + 1  U (eV)
Ho       the mean of the filled H s levels  -1.818  -2.247   -2.813       3.24

Our DFT code, linear response in r²SCAN+U, polymorph S7, in the lowest state of the search below, with U in = Ho 3.24 eV, Re 3.26 eV, cell repeated 2×1×1
Crystal: 92 atoms, lattice volume = 688.754 Å³
Ho (atom 36 and its equivalents): n₀ = 10.0084, χ₀ = -0.0252 eV⁻¹, χ = -0.0245 eV⁻¹, U = 0.990 eV
Ho (atom 37 and its equivalents): n₀ = 10.0116, χ₀ = -0.0267 eV⁻¹, χ = -0.0259 eV⁻¹, U = 1.080 eV
Ho (atom 38 and its equivalents): n₀ = 10.0055, χ₀ = -0.0268 eV⁻¹, χ = -0.0260 eV⁻¹, U = 1.130 eV
Ho (atom 39 and its equivalents): n₀ = 10.0059, χ₀ = -0.0251 eV⁻¹, χ = -0.0245 eV⁻¹, U = 0.907 eV
Re (atom 40 and its equivalents): n₀ = 6.1610, χ₀ = -0.4763 eV⁻¹, χ = -0.1912 eV⁻¹, U = 3.128 eV
Re (atom 41 and its equivalents): n₀ = 6.2734, χ₀ = -0.4670 eV⁻¹, χ = -0.1824 eV⁻¹, U = 3.336 eV
Re (atom 42 and its equivalents): n₀ = 6.3132, χ₀ = -0.5058 eV⁻¹, χ = -0.1864 eV⁻¹, U = 3.385 eV
Re (atom 43 and its equivalents): n₀ = 6.2574, χ₀ = -0.4800 eV⁻¹, χ = -0.1826 eV⁻¹, U = 3.390 eV
(the other sites' lines are left out, though they count in each element's mean)

Mean energy of the shell's filled levels (eV), polymorph S7, and the U at which r²SCAN+U meets HSE06: U in + (HSE06 − at U in) / (at U in + 1 − at U in)
element  measured from                      HSE06   at U in  at U in + 1  U (eV)
Ho       the mean of the filled H s levels  -1.818  -1.751   -2.331       3.36

U by element, polymorph S7. The U used comes from the state before the last search, as the mean over that element's sites, and the last column is how far it moves when recalculated in that search's lowest state
element  U used (eV)  from              change (eV)
Ho       3.24         matched to HSE06  0.12
Re       3.26         linear response   0.01

Occupation-matrix control in r²SCAN+U, polymorph S7, Ho with 10 electrons: 48 of 48 starts converged, and the lowest 12 end within 1 meV an ion of each other.
  
above lowest (eV an ion)  gap (eV)  moments (μB)
0.0000                    1.48      Ho |m| 3.94 to 3.97 Re |m| 0.00 to 0.01

Occupation-matrix control in r²SCAN+U, polymorph S7, Re with 2 electrons on three of the cell's six Re ions, over which the whole cell's energy is shared, while the others start as they last ended: 12 of 12 starts converged, and the lowest 12 end within 1 meV an ion of each other
above lowest (eV an ion)  gap (eV)  moments (μB)
0.0000                    1.47      Ho |m| 3.94 to 3.97 Re |m| 0.00 to 0.01

Occupation-matrix control in r²SCAN+U, polymorph S7, Re with 4 electrons on three of the cell's six Re ions, over which the whole cell's energy is shared, while the others start as they last ended: 9 of 9 starts converged, and the lowest 9 end within 1 meV an ion of each other
above lowest (eV an ion)  gap (eV)  moments (μB)
0.0000                    1.47      Ho |m| 3.94 to 3.97 Re |m| 0.00 to 0.01

U-ramping in r²SCAN+U, polymorph S7
share of U  E (eV)         gap (eV)
0           -111195.66189  0.19
0.1         -111193.44475  0.239
0.2         -111191.25019  0.309
0.4         -111186.92368  0.511
0.6         -111182.67103  0.782
0.8         -111178.48087  1.129
1           -111174.3427   1.45

The routes to the ground state at that U, polymorph S7. Each is named for its start, which the run is free to leave. The fillings tried have the nominal charge's count of electrons, or one within an electron of it. Where none of them beat the state that the search began with, an element's lowest filling is that state's
route                          E (eV)         gap (eV)  moments (μB)
lowest of all                  -111174.36038  1.475     Ho +3.97,+3.94,+3.97,+3.97 Re -0.00,-0.01,-0.00,-0.01,-0.00,-0.00
each element's lowest filling  -111174.36038  1.476     Ho +3.97,+3.94,+3.97,+3.97 Re -0.00,-0.01,-0.00,-0.01,-0.00,-0.00
Our code's search              -111174.36036  1.476     Ho +3.97,+3.94,+3.97,+3.97 Re -0.00,-0.01,-0.00,-0.01,-0.00,-0.00
U-ramping                      -111174.3427   1.45      Ho -3.97,+3.94,+3.96,+3.96 Re -0.00,-0.00,-0.00,-0.00,-0.00,+0.00

Unlike fillings after relaxation of the cell and atoms in r²SCAN+U+D4, polymorph S7. The spin orders are calculated on filling 2
state      atoms  volume (Å³ an atom)  space group  E (eV)         gap (eV)  moments (μB)
filling 1  46     7.602                P1           -111177.25435  1.682     Ho +3.96,+3.95,+3.97,+3.97 Re -0.00,-0.01,-0.00,-0.01,-0.00,-0.00
filling 2  46     7.6                  P1           -111177.25529  1.682     Ho +3.96,+3.95,+3.97,+3.97 Re -0.01,-0.01,-0.00,-0.01,-0.00,-0.00

The primitive cell to which the supercells and wavevectors below refer, and its spins, polymorph S7
a =   4.7193   0.0073   0.0157  (Å; length 4.719)
b =   2.3303   8.3406  -0.0275  (Å; length 8.660)
c =   0.2596   2.5522   8.8760  (Å; length 9.239)
element  fractional position   moment (μB)
Ho       0.7446 0.7673 0.9479  +3.96
Ho       0.3993 0.4539 0.7674  +3.95
Ho       0.7485 0.7870 0.4709  +3.97
Ho       0.4200 0.4260 0.3126  +3.97

Collinear spin orders in r²SCAN+U, polymorph S7: the lowest 14 of 31, each against parallel spins in its own supercell (rows of the matrix on the primitive cell)
supercell    spins     above parallel (meV a primitive cell)  gap (eV)
100/010/001  udud      -0.151                                 1.69
100/020/001  ududdudu  -0.130                                 1.69
100/011/002  ududdudu  -0.044                                 1.69
100/020/001  uduududd  -0.007                                 1.69
100/010/001  uduu      0.005                                  1.68
100/011/002  uududdud  0.015                                  1.69
100/011/002  uudddduu  0.118                                  1.69
101/010/002  uudddduu  0.131                                  1.70
101/011/002  uudddduu  0.138                                  1.70
100/010/001  uddd      0.145                                  1.69
100/011/002  uduududd  0.148                                  1.69
200/010/001  udduduud  0.149                                  1.70
100/011/002  udduduud  0.161                                  1.69
101/010/002  udduduud  0.173                                  1.70
